# A search for the full decomposition for S15: CsRbZn3AuH9

Its self-consistent runs, the preliminary ones and those for corrections included. Energies and band edges depend on the cutoff and k-points, and different programs and functionals share no zero
| Program | Functional | Cutoff (eV) | Cell | Å³/atom | k-points | Energy (eV) | Pressure (GPa) | Largest force (eV/Å) |
| --- | --- | --- | --- | --- | --- | --- | --- | --- |
| VASP | r2scan+rvv10 (spin) | 500 | H2 | 11.780 | 30 | −6.81535 |  | 0.0908 |
| VASP | r2scan+rvv10 | 600 | H2 | 12.342 | 18 | −6.82594 | −0.005 | 0.0026 |
| VASP | r2scan+rvv10 | 600 | H2 | 92.853 | 18 | −6.81724 | 0.263 | 0.1970 |
| VASP | r2scan+rvv10 | 600 | H2 | 10.101 | 6 | −6.82785 | 0.044 | 0.0342 |
| VASP | r2scan+rvv10 | 600 | H2 | 13.250 | 22 | −6.82557 | −0.003 | 0.0006 |
| VASP | r2scan+rvv10 | 600 | H2 | 12.751 | 18 | −6.82581 | 0.001 | 0.0002 |
| VASP | r2scan+rvv10 | 600 | H2 | 12.751 | 75 | −6.82582 | −0.203 | 0.0001 |
| VASP | r2scan+rvv10 (spin) | 500 | Zn6Au4 | 15.357 | 12 | −250.88406 |  | 0.2049 |
| VASP | r2scan+rvv10 | 600 | Zn6Au4 | 15.149 | 18 | −250.81950 | 0.126 | 0.0300 |
| VASP | r2scan+rvv10 (spin) | 500 | Zn6Au4 | 15.149 | 42 | −250.74490 |  | 0.0258 |
| VASP | r2scan+rvv10 | 500 | Zn6Au4 | 15.149 | 42 | −250.74490 |  | 0.0261 |
| VASP | r2scan+rvv10 | 600 | Zn6Au4 | 15.149 | 62 | −250.75302 | 0.156 | 0.0251 |
| VASP | r2scan+rvv10 (spin) | 500 | Zn24Au8 | 15.186 | 4 | −605.14151 |  | 0.0477 |
| VASP | r2scan+rvv10 | 600 | Zn24Au8 | 14.943 | 4 | −605.22651 | −0.017 | 0.0002 |
| VASP | r2scan+rvv10 (spin) | 500 | Zn24Au8 | 14.943 | 8 | −604.91737 |  | 0.0356 |
| VASP | r2scan+rvv10 | 500 | Zn24Au8 | 14.943 | 8 | −604.91742 |  | 0.0463 |
| VASP | r2scan+rvv10 | 600 | Zn24Au8 | 14.943 | 10 | −604.88325 | 0.035 | 0.0288 |
| VASP | r2scan+rvv10 (spin) | 500 | Cs8Zn4H16 | 21.334 | 6 | −308.59386 |  | 0.0686 |
| VASP | r2scan+rvv10 | 600 | Cs8Zn4H16 | 20.530 | 5 | −308.68716 | 0.014 | 0.0182 |
| VASP | r2scan+rvv10 | 600 | Cs8Zn4H16 | 20.530 | 16 | −308.68781 | −0.027 | 0.0184 |
| VASP | r2scan+rvv10 (spin) | 500 | Rb8Zn4H16 | 18.449 | 6 | −224.79964 |  | 0.0462 |
| VASP | r2scan+rvv10 | 600 | Rb8Zn4H16 | 17.892 | 5 | −224.88211 | 0.050 | 0.0058 |
| VASP | r2scan+rvv10 | 600 | Rb8Zn4H16 | 17.892 | 16 | −224.88137 | 0.030 | 0.0072 |
| VASP | r2scan+rvv10 (spin) | 500 | Cs20Au12 | 45.012 | 3 | −1126.05684 |  | 0.1807 |
| VASP | r2scan+rvv10 (spin) | 600 | Cs20Au12 | 44.603 | 4 | −1126.79485 | 0.009 | 0.0186 |
| VASP | r2scan+rvv10 (spin) | 600 | Cs20Au12 | 44.499 | 4 | −1126.79508 | 0.009 | 0.0157 |
| VASP | r2scan+rvv10 (spin) | 500 | Cs20Au12 | 44.603 | 6 | −1126.56139 |  | 0.0139 |
| VASP | r2scan+rvv10 | 500 | Cs20Au12 | 44.603 | 6 | −1126.56137 |  | 0.0126 |
| VASP | r2scan+rvv10 | 600 | Cs20Au12 | 44.603 | 9 | −1126.62624 | 0.009 | 0.0153 |
| VASP | r2scan+rvv10 (spin) | 500 | Rb2Zn26 | 16.241 | 3 | −254.39844 |  | 0.0444 |
| VASP | r2scan+rvv10 | 600 | Rb2Zn26 | 16.019 | 3 | −254.41298 | −0.109 | 0.0032 |
| VASP | r2scan+rvv10 (spin) | 500 | Rb2Zn26 | 16.019 | 8 | −254.83526 |  | 0.0794 |
| VASP | r2scan+rvv10 | 500 | Rb2Zn26 | 16.019 | 8 | −254.83527 |  | 0.0792 |
| VASP | r2scan+rvv10 | 600 | Rb2Zn26 | 16.019 | 10 | −254.87033 | 0.065 | 0.0705 |
| VASP | r2scan+rvv10 (spin) | 500 | Cs6Rb4Au8 | 39.943 | 5 | −621.72849 |  | 0.0525 |
| VASP | r2scan+rvv10 | 600 | Cs6Rb4Au8 | 39.096 | 6 | −621.83223 | 0.010 | 0.0066 |
| VASP | r2scan+rvv10 (spin) | 500 | Cs6Rb4Au8 | 39.096 | 14 | −621.74855 |  | 0.0204 |
| VASP | r2scan+rvv10 | 500 | Cs6Rb4Au8 | 39.096 | 14 | −621.74855 |  | 0.0190 |
| VASP | r2scan+rvv10 | 600 | Cs6Rb4Au8 | 39.096 | 26 | −621.78807 | −0.001 | 0.0174 |
